# Vibrations at the zone centre, in DFT: Yb4Pb3Se3N12, polymorph S34

The nominal charges in Yb4Pb3Se3N12 are Yb +3, Pb +4, Se +4 and N -3.

Settings, polymorph S34 of Yb4Pb3Se3N12
Our DFT code, 500 eV, 0 K, no spin–orbit coupling; structure and forces: r²SCAN+rVV10 with a Hubbard U of 4.24 eV on Yb
U of 4.24 eV on Yb: the same as in the magnetic calculations, where it is matched to HSE06
collinear spins, 0.0 μB in the cell: opposed moments (2 Yb up, 2 Yb down), reached from a parallel start; the magnetic calculations found this polymorph's lowest order in another arrangement of its atoms, so it isn't used here
error bars cover: k-mesh, cutoff, step and force noise; never the functional's error or temperature
not calculated: wave vectors other than Γ, anharmonicity
in the relaxation for these runs one N atom moved by 1.02 Å, the most of any, so the results are of a somewhat different structure from the one that they started from

Optical modes at Γ, polymorph S34 of Yb4Pb3Se3N12: P1, 22 atoms, 21.22 Å³/atom
modes: 63; imaginary: 0; noise floor of the force constants, for the lowest mode: 7 cm⁻¹
total energy at rest: -5091.9547 eV/atom, comparable only within one build of our DFT code and one U
Raman active: 63A; infrared active: 63A; silent: none
mode  cm⁻¹           symmetry  kinetic energy; motion
1     11.2           A         Yb 42%, Pb 38%
2     12.9           A         N 94%; shifts N₂ groups
16    52.4 ± 0.9     A         Se 71%, Pb 23%
62    2411.4         A         N 100%; stretches N–N
63    2412.5 ± 31.0  A         N 100%; stretches N–N

Wall time and hardware
Our DFT code, r²SCAN+rVV10+U with spin, the search for a lower electronic state: 22 atoms (P1 at rest), 4×4×1 k-points, 500 eV, 3.2 min on one NVIDIA H100 GPU
Our DFT code, r²SCAN+rVV10+U with spin, a relaxation of the cell and the atoms: 22 atoms (P1 at rest), 9×8×2 k-points, 500 eV, 51.2 min on one NVIDIA H100 GPU
Our DFT code, r²SCAN+rVV10+U with spin, the forces and stress at rest: 22 atoms (P1 at rest), 9×8×2 k-points, 500 eV, 38 s on one NVIDIA H100 GPU
Our DFT code, r²SCAN+rVV10+U with spin, the forces of a displaced cell: 22 atoms (P1 at rest), 9×8×2 k-points, 500 eV, 40 s (median of 132 runs) on one NVIDIA H100 GPU
Our DFT code, r²SCAN+rVV10+U with spin, the forces of a frozen mode: 22 atoms (P1 at rest), 9×8×2 k-points, 500 eV, 43 s (median of 4 runs) on one NVIDIA H100 GPU
Our DFT code, r²SCAN+rVV10+U with spin, the forces of a frozen mode: 22 atoms (P1 at rest), 14×11×2 k-points, 500 eV, 76 s (median of 4 runs) on one NVIDIA H100 GPU
Our DFT code, r²SCAN+rVV10+U with spin, the forces of a frozen mode: 22 atoms (P1 at rest), 9×8×2 k-points, 650 eV, 63 s (median of 4 runs) on one NVIDIA H100 GPU
